# Thermodynamic integration for S420: KV12Ag2Au9O36

Its self-consistent runs, the preliminary ones and those for corrections included. Energies and band edges depend on the program, functional, cutoff and k-points. VASP's pressures are less well converged than its energies
| Program | Functional | Cutoff (eV) | Cell | Å³/atom | k-points | Energy (eV) | Pressure (GPa) | Largest force (eV/Å) |
| --- | --- | --- | --- | --- | --- | --- | --- | --- |
| VASP | r2scan+rvv10 | 600 | K1Ag2Au9V12O36 | 15.274 | 7 | −996.47851 | 0.184 | 0.0642 |
| VASP | r2scan+rvv10 | 600 | K1Ag2Au9V12O36 | 14.285 | 3 | −978.81599 | −4.410 | 3.9462 |
| VASP | r2scan+rvv10 | 600 | K2Ag4Au18V24O72 | 15.123 | 2 | −1964.34021 | −6.755 | 5.4377 |
| VASP | r2scan+rvv10 | 600 | K2Ag4Au18V24O72 | 14.522 | 3 | −1947.41554 | −3.761 | 6.3363 |
| VASP | r2scan+rvv10 | 600 | K2Ag4Au18V24O72 | 14.240 | 3 | −1984.42114 | −2.682 | 3.8269 |
| VASP | r2scan+rvv10 | 600 | K1Ag2Au9V12O36 | 16.081 | 3 | −967.15290 | −7.774 | 8.4057 |
| VASP | r2scan+rvv10 | 600 | K2Ag4Au18V24O72 | 14.980 | 2 | −1952.13833 | −5.904 | 6.5731 |
| VASP | r2scan+rvv10 | 600 | K2Ag4Au18V24O72 | 14.816 | 3 | −1973.07761 | −5.596 | 5.5013 |
| VASP | r2scan+rvv10 | 600 | K2Ag4Au18V24O72 | 14.671 | 3 | −1977.89697 | −3.850 | 6.2979 |
| VASP | r2scan+rvv10 | 600 | K1Ag2Au9V12O36 | 15.709 | 3 | −973.86955 | −5.442 | 5.9053 |
| VASP | r2scan+rvv10 | 600 | K2Ag4Au18V24O72 | 14.918 | 2 | −1979.14361 | −3.604 | 4.9412 |
| VASP | r2scan+rvv10 | 600 | K2Ag4Au18V24O72 | 14.695 | 3 | −1985.69012 | −3.301 | 3.6564 |
| VASP | r2scan+rvv10 | 600 | K2Ag4Au18V24O72 | 14.281 | 3 | −1981.61534 | −2.690 | 4.3975 |
| VASP | r2scan+rvv10 | 600 | K1Ag2Au9V12O36 | 15.435 | 3 | −970.26081 | −4.532 | 5.8908 |
